# HSE06 under pressure for S69: Be2VBr8

Its self-consistent runs, the preliminary ones and those for corrections included. Energies and band edges depend on the cutoff and k-points, and different programs and functionals share no zero. A gap that is reported also takes in k-points off these meshes
| Program | Functional | Cutoff (eV) | Cell | Å³/atom | k-points | Energy (eV) | Band edges on its mesh (eV) | Pressure (GPa) | Largest force (eV/Å) |
| --- | --- | --- | --- | --- | --- | --- | --- | --- | --- |
| Our DFT code | r2scan+rvv10 (spin) | 500 | Be2V1Br8 | 29.475 | 41 | −25446.14542 |  | −0.099 | 0.0009 |
| Our DFT code | r2scan+rvv10 (spin) | 500 | Be2V1Br8 | 29.771 | 41 | −25446.14202 |  | −0.184 | 0.0017 |
| Our DFT code | r2scan+rvv10 (spin) | 500 | Be2V1Br8 | 29.771 | 41 | −25446.14202 |  | −0.179 | 0.0018 |
| Our DFT code | r2scan+rvv10 (spin) | 500 | Be2V1Br8 | 29.771 | 41 | −25446.13939 |  | −0.242 | 0.0014 |
| Our DFT code | r2scan+rvv10 (spin) | 500 | Be2V1Br8 | 29.475 | 41 | −25446.14433 |  | −0.093 | 0.0003 |
| Our DFT code | r2scan+rvv10 (spin) | 500 | Be2V1Br8 | 29.182 | 41 | −25446.14630 |  | 0.001 | 0.0022 |
| Our DFT code | r2scan+rvv10 (spin) | 500 | Be2V1Br8 | 29.771 | 41 | −25446.14256 |  | −0.193 | 0.0013 |
| Our DFT code | hse06 (spin) | 500 | Be2V1Br8 | 29.475 | 11 | −25388.16549 | 1.3454 3.1827 |  |  |
| Our DFT code | r2scan+rvv10 (spin) | 500 | Be2V1Br8 | 29.182 | 41 | −25446.14630 |  |  |  |
| Our DFT code | r2scan+rvv10 (spin) | 500 | Be2V1Br8 | 29.475 | 41 | −25446.14542 |  |  |  |
| Our DFT code | r2scan+rvv10 (spin) | 500 | Be2V1Br8 | 29.771 | 41 | −25446.14256 |  |  |  |
| Our DFT code | hse06 (spin) | 500 | Be2V1Br8 | 29.182 | 11 | −25388.14201 | 1.4397 3.2688 |  |  |
| Our DFT code | hse06 (spin) | 500 | Be2V1Br8 | 29.475 | 11 | −25388.16745 | 1.3449 3.1825 |  |  |
| Our DFT code | hse06 (spin) | 500 | Be2V1Br8 | 29.771 | 11 | −25388.19090 | 1.2512 3.0973 |  |  |
